# The study of a defect for S2: RbXeF3

Its self-consistent runs, the preliminary ones and those for corrections included. Energies and band edges depend on the cutoff and k-points, and different programs and functionals share no zero. A gap that is reported also takes in k-points off these meshes
| Program | Functional | Cutoff (eV) | Cell | Å³/atom | k-points | Energy (eV) | Band edges on its mesh (eV) | Pressure (GPa) | Largest force (eV/Å) |
| --- | --- | --- | --- | --- | --- | --- | --- | --- | --- |
| Our DFT code | r2scan+rvv10 | 500 | Rb4Xe4F12 | 20.596 | 12 | −44460.21291 | 2.6514 4.4691 | −0.226 | 0.0753 |
| Our DFT code | r2scan+rvv10 | 500 | Rb4Xe4F12 | 20.529 | 12 | −44460.21457 | 2.6886 4.5331 | −0.001 | 0.0013 |
| Our DFT code | r2scan+rvv10 | 500 | Rb4Xe4F12 | 20.529 | 27 | −44460.21471 | 2.6886 4.5272 | −0.002 | 0.0013 |
| Our DFT code | r2scan (the frozen core as stored) | 500 | Rb4Xe4F12 | 20.529 | 12 | −44478.72898 | 2.7059 4.5578 | 0.913 | 0.0233 |
| Our DFT code | r2scan (the frozen core as stored) | 500 | Rb4Xe4F12 | 20.529 | 27 | −44478.72911 | 2.7059 4.5517 | 0.912 | 0.0233 |
| Our DFT code | r2scan (the frozen core as stored) | 500 | Rb4Xe4F12 | 20.529 | 27 | −44478.72911 | 2.7059 4.5517 |  |  |
| Our DFT code | hse06 (the frozen core as stored) | 500 | Rb4Xe4F12 | 20.529 | 12 | −44382.16835 | 1.7498 4.9562 |  |  |
| Our DFT code | r2scan (the frozen core as stored) | 500 | Rb4Xe4F12 | 20.529 | 22 | −44478.72915 | 2.7059 4.5578 | 0.912 | 0.0233 |
| VASP | r2scan | 420 | Rb4Xe4F12 | 20.529 | 22 | −215.98438 |  | −0.059 | 0.8233 |
| VASP | r2scan+rvv10 | 420 | Rb4Xe4F12 | 20.529 | 22 | −211.00278 |  | −0.880 | 0.8556 |
| Our DFT code | r2scan | 500 | Rb4Xe4F12 | 20.529 | 12 | −44478.72636 | 2.7070 4.5573 | 0.910 | 0.0260 |
| Our DFT code | r2scan | 500 | Rb4Xe4F12 | 20.529 | 27 | −44478.72649 | 2.7070 4.5512 | 0.910 | 0.0260 |
| Our DFT code | r2scan | 500 | Rb4Xe4F12 | 20.529 | 12 | −44478.72636 | 2.7069 4.5573 |  |  |
| Our DFT code | r2scan | 500 | Rb4Xe4F12 | 20.529 | 22 | −44478.72645 | 2.7070 4.5573 |  |  |
| VASP | r2scan+rvv10 | 420 | Rb1 | 94.471 | 35 | −13.64191 |  | −0.075 | 0.0000 |
| VASP | r2scan+rvv10 | 420 | Xe1 | 1529.880 | 1 | −23.36261 |  | −0.000 | 0.0000 |
| Our DFT code | r2scan+rvv10 (spin) | 500 | Rb1F1 | 22.331 | 16 | −4088.76425 | 1.5630 7.8227 | −0.735 | 0.0000 |
| Our DFT code | r2scan+rvv10 | 500 | Rb1F1 | 21.624 | 10 | −4088.76638 | 1.8088 8.2253 | 0.286 | 0.0000 |
| Our DFT code | r2scan+rvv10 | 500 | Rb1F1 | 21.624 | 45 | −4088.76635 | 1.8369 8.2253 | 0.286 | 0.0000 |
| Our DFT code | r2scan+rvv10 (spin) | 500 | Xe1Rb2F8 | 18.051 | 15 | −18434.53357 | 0.4223 3.8720 | −1.903 | 0.3374 |
| Our DFT code | r2scan+rvv10 | 500 | Xe1Rb2F8 | 15.915 | 11 | −18434.67323 | 1.7358 5.2322 | 0.016 | 0.0108 |
| Our DFT code | r2scan+rvv10 | 500 | Xe1Rb2F8 | 15.915 | 11 | −18434.67323 | 1.7357 5.2322 | 0.016 | 0.0107 |
| Our DFT code | r2scan+rvv10 | 500 | Xe1Rb2F8 | 15.915 | 48 | −18434.67328 | 1.7295 5.2322 | 0.016 | 0.0108 |

Its other runs
| Program | Run | Functional | Cutoff or basis | Atoms | k-mesh | Charge | Energy (eV) | Levels round the gap (eV) |
| --- | --- | --- | --- | --- | --- | --- | --- | --- |
| VASP | supercell | pbesol | 300 eV | 80 | one point |  | −216.41972 | −3.296 −3.264 −1.966 −1.946 |
| VASP | supercell | pbesol | 300 eV | 79 | one point | -2 | −221.05765 | −3.070 −2.888 −2.319 −2.173 |
| VASP | supercell | pbesol | 300 eV | 79 | one point | -2 | −221.29024 | −3.012 −2.890 −2.397 −2.254 |
| VASP | supercell | pbesol | 300 eV | 79 | one point |  | −214.36003 | −3.752 −3.748 −3.740 −2.209 |
| VASP | supercell | pbesol | 300 eV | 79 | one point |  | −215.19967 | −3.283 −3.190 −2.109 −2.050 |
| VASP | supercell | pbesol | 300 eV | 79 | one point | +2 | −206.71685 | −3.961 −3.955 −3.937 −3.919 |
| VASP | supercell | pbesol | 300 eV | 79 | one point | +2 | −208.05148 | −3.956 −3.953 −3.937 −2.084 |
| VASP | supercell | pbesol | 300 eV | 79 | one point | +2 | −208.04437 | −3.911 −3.906 −3.892 −2.185 |
| VASP | supercell | pbesol | 300 eV | 79 | one point | -2 | −220.62200 | −3.144 −2.977 −2.359 −2.214 |
| VASP | supercell | pbesol | 300 eV | 79 | one point | -1 | −218.09231 | −3.559 −3.527 −2.254 −2.108; −3.462 −3.438 −3.422 −2.253 |
| VASP | supercell | pbesol | 300 eV | 79 | one point | -1 | −217.76124 | −3.238 −2.973 −2.241 −2.095; −3.294 −3.222 −2.264 −2.241 |
| VASP | supercell | pbesol | 300 eV | 79 | one point | -1 | −218.08909 | −3.557 −3.525 −2.255 −2.110; −3.459 −3.434 −3.417 −2.255 |
| VASP | supercell | pbesol | 300 eV | 79 | one point | +1 | −211.87087 | −3.642 −3.629 −2.086 −2.002; −3.530 −3.515 −3.478 −2.085 |
| VASP | supercell | pbesol | 300 eV | 79 | one point | +1 | −211.87856 | −3.661 −3.651 −2.058 −2.003; −3.550 −3.534 −3.498 −2.058 |
| VASP | supercell | r2scan+rvv10 | 420 eV | 80 | one point |  | −844.47548 | −3.676 −3.651 −1.996 −1.992 |
| VASP | supercell | r2scan+rvv10 | 420 eV | 79 | one point | -2 | −826.17791 | −3.234 −3.143 −2.510 −2.350 |
| VASP | supercell | r2scan+rvv10 | 420 eV | 79 | one point |  | −819.45240 | −3.640 −3.571 −2.225 −2.072 |
| VASP | supercell | r2scan+rvv10 | 420 eV | 79 | one point | -1 | −822.72606 | −3.905 −3.830 −2.319 −2.156; −3.776 −3.769 −3.733 −2.319 |
